# Phonons of K3MnBr5 in DFT: K5Mn5Se3Br9

Calculated with VASP (r²SCAN+rVV10) and phonopy.

## The displacements

| Run | Atom | Displacement (Å) | Energy above the undisplaced cell (meV) | Restoring force over displacement (eV/Å²) | Electronic steps |
| --- | --- | --- | --- | --- | --- |
| 1 | K 1 | −0.0089 −0.0089 −0.0155 | 0.16 | 0.984 | 22 |
| 2 | K 5 | −0.0200 0.0000 0.0000 | 0.43 | 1.782 | 21 |
| 3 | K 5 | 0.0000 0.0000 −0.0200 | 0.35 | 1.677 | 22 |
| 4 | Mn 25 | −0.0089 −0.0089 −0.0155 | 1.67 | 8.054 | 21 |
| 5 | Br 33 | −0.0141 −0.0141 0.0000 | 0.84 | 5.054 | 21 |
| 6 | Br 33 | −0.0141 0.0141 0.0000 | 0.19 | 0.941 | 21 |
| 7 | Br 33 | 0.0000 0.0000 −0.0200 | 0.87 | 3.738 | 21 |
| 8 | Br 41 | −0.0089 −0.0089 −0.0155 | 0.34 | 1.714 | 21 |
| 9 | K 1 | 0.0089 0.0089 0.0155 | 0.29 | 0.990 | 21 |
| 10 | K 5 | 0.0200 0.0000 0.0000 | 0.32 | 1.742 | 21 |
| 11 | Mn 25 | 0.0089 0.0089 0.0155 | 1.72 | 8.503 | 21 |
| 12 | Br 33 | 0.0141 0.0141 0.0000 | 1.26 | 5.220 | 21 |
| 13 | Br 33 | 0.0141 −0.0141 0.0000 | 0.24 | 0.978 | 21 |
| 14 | Br 33 | 0.0000 0.0000 0.0200 | 0.67 | 3.703 | 21 |
| 15 | Br 41 | 0.0089 0.0089 0.0155 | 0.39 | 1.673 | 21 |
| 16 | K 5 | 0.0000 0.0000 0.0200 | 0.35 | 1.623 | 21 |

## The run that the report quotes

```
DAV:  15    -0.970523117390E+03   -0.14019E-02   -0.33620E-03  3032   0.384E-01    0.267E-01
DAV:  16    -0.970524078955E+03   -0.96156E-03   -0.25486E-03  2776   0.224E-01    0.814E-02
DAV:  17    -0.970524264872E+03   -0.18592E-03   -0.68770E-04  3040   0.135E-01    0.524E-02
DAV:  18    -0.970524235849E+03    0.29023E-04   -0.90112E-05  2536   0.507E-02    0.332E-02
DAV:  19    -0.970524268175E+03   -0.32326E-04   -0.54167E-05  2400   0.253E-02    0.200E-02
DAV:  20    -0.970524280769E+03   -0.12594E-04   -0.60084E-06  1512   0.235E-02    0.106E-02
DAV:  21    -0.970524281632E+03   -0.86305E-06   -0.58112E-06  1440   0.156E-02
   1 F= -.97052428E+03 E0= -.97052428E+03  d E =-.469538E-59  mag=    39.9998
```

```
  FREE ENERGIE OF THE ION-ELECTRON SYSTEM (eV)
  ---------------------------------------------------
  free  energy   TOTEN  =      -970.52428163 eV

  energy  without entropy=     -970.52428163  energy(sigma->0) =     -970.52428163
 POSITION                                       TOTAL-FORCE (eV/Angst)
 -----------------------------------------------------------------------------------
     -8.69688     -4.34844     -7.70575        -0.002464      0.002280     -0.009564
     -8.69688      4.34844     -7.70575         0.000630      0.002555     -0.007364
    -13.04532      0.00000     -7.46882         0.002083     -0.002290      0.001172
     -4.34844      0.00000     -7.46882         0.002884      0.000759      0.002573
     -5.71797     -5.71797     -3.79364         0.005715      0.005083      0.004054
     -5.71797      2.97891     -3.79364         0.002660      0.002674      0.000455
     -5.71797     -2.97891    -11.38093         0.003169     -0.002187     -0.000682
     -5.71797      5.71797    -11.38093         0.001696     -0.001559      0.001194
     -7.32735     -1.36953     -3.79364        -0.002082      0.003475      0.000725
     -7.32735      7.32735     -3.79364        -0.002813     -0.001387      0.003697
     -2.97891     -2.97891     -3.79364        -0.002107     -0.002184      0.000830
    -11.67579     -2.97891     -3.79364        -0.003074     -0.003041      0.000468
    -13.04532      0.00000    -15.05610         0.000115      0.000057      0.006210
     -4.34844      0.00000    -15.05610         0.000205     -0.000001      0.006026
     -8.69688     -4.34844     -0.11847         0.000084      0.000025     -0.003414
     -8.69688      4.34844     -0.11847         0.000056      0.000212     -0.003969
     -1.36953     -1.36953    -11.38093         0.004220      0.004822      0.004175
    -10.06641     -1.36953    -11.38093         0.002574      0.002412     -0.000586
    -10.06641      1.36953     -3.79364         0.003363     -0.002047      0.000634
     -1.36953      1.36953     -3.79364        -0.001605     -0.003171      0.004139
    -11.67579      2.97891    -11.38093        -0.002124      0.003259     -0.000743
     -2.97891      2.97891    -11.38093        -0.001450      0.001063      0.001654
     -7.32735     -7.32735    -11.38093        -0.004758     -0.004633      0.001782
     -7.32735      1.36953    -11.38093        -0.002063     -0.002055     -0.000566
     -8.68797     -8.68797     -7.57175        -0.069083     -0.070502     -0.138908
     -8.69688      0.00000     -7.58728         0.000612      0.000460     -0.001008
     -4.34844     -4.34844     -7.58728         0.002373      0.002338     -0.003440
     -4.34844      4.34844     -7.58728        -0.000143      0.000204     -0.003129
     -4.34844     -4.34844      0.00000        -0.000010      0.000073      0.001570
     -4.34844      4.34844      0.00000        -0.000142      0.000154      0.001562
      0.00000      0.00000      0.00000        -0.001015     -0.000551      0.002589
     -8.69688      0.00000      0.00000         0.000368      0.000581      0.001169
     -9.87693      7.17231     -6.03541        -0.006044     -0.003751      0.008677
     -9.87693     -1.52457     -6.03541        -0.007672     -0.006104      0.005949
    -14.22537      2.82387     -9.13916        -0.008617     -0.006511     -0.003447
     -5.52849      2.82387     -9.13916        -0.007988     -0.005331     -0.004957
     -3.16839     -2.82387     -9.13916         0.005810      0.003537     -0.004041
    -11.86527     -2.82387     -9.13916         0.008180      0.005819     -0.004962
     -7.17231     -1.18005     -9.13916         0.005625     -0.007567     -0.005035
    -15.86919     -1.18005     -9.13916        -0.019101      0.014509      0.024148
     -8.69688     -4.34844     -3.41794         0.001240     -0.002158     -0.002930
     -8.69688      4.34844     -3.41794        -0.000030      0.000302     -0.001021
    -13.04532      0.00000     -4.16935        -0.002796      0.001587      0.000802
     -4.34844      0.00000     -4.16935         0.000475     -0.000145      0.002336
     -7.51683     -7.17231     -6.03541         0.059045      0.071568      0.071598
     -7.51683      1.52457     -6.03541         0.007526      0.005695      0.005648
    -11.52075      3.16839     -6.03541         0.005098     -0.007651      0.005986
    -11.52075     -5.52849     -6.03541         0.007288     -0.008042      0.007430
     -5.87301     -3.16839     -6.03541        -0.006566      0.006280      0.006171
     -5.87301      5.52849     -6.03541        -0.005860      0.008335      0.007018
    -10.22145      1.18005     -9.13916        -0.005696      0.007674     -0.005085
     -1.52457      1.18005     -9.13916         0.029360     -0.017124      0.030866
     -5.87301     -5.52849    -13.62270        -0.005334     -0.007247      0.004300
     -5.87301      3.16839    -13.62270        -0.005531     -0.007410      0.004287
     -1.52457     -1.18005     -1.55187        -0.005596     -0.007405     -0.005556
    -10.22145     -1.18005     -1.55187        -0.005960     -0.007898     -0.005612
    -15.86919      1.18005     -1.55187         0.006466      0.008387     -0.007170
     -7.17231      1.18005     -1.55187         0.005899      0.007653     -0.005174
    -11.86527      2.82387     -1.55187         0.007480     -0.005758     -0.005599
     -3.16839      2.82387     -1.55187         0.008113     -0.006050     -0.005626
    -13.04532      0.00000    -11.75663         0.001023      0.000805     -0.000016
     -4.34844      0.00000    -11.75663        -0.000874     -0.000391     -0.000066
     -8.69688     -4.34844    -11.00522         0.001300      0.001544     -0.002688
     -8.69688      4.34844    -11.00522        -0.000359     -0.001110     -0.003059
    -11.52075      5.52849    -13.62270         0.005338      0.007251      0.004135
    -11.52075     -3.16839    -13.62270         0.005731      0.007610      0.004331
     -7.51683     -1.52457    -13.62270         0.007687     -0.005634      0.004432
     -7.51683      7.17231    -13.62270         0.007431     -0.005390      0.003644
     -9.87693      1.52457    -13.62270        -0.007440      0.005866      0.004531
     -9.87693     -7.17231    -13.62270        -0.007104      0.005514      0.003473
     -5.52849     -2.82387     -1.55187        -0.007654      0.005667     -0.005467
    -14.22537     -2.82387     -1.55187        -0.007763      0.006199     -0.005556
 -----------------------------------------------------------------------------------
    total drift:                               -0.006520     -0.005203      0.003863
```

## Frequencies at the wave vectors that the supercell holds, in THz

(0.500, 0.500, 0.000): 0.52 0.52 0.79 0.79 0.81 0.81 0.83 0.83 1.17 1.17 1.18 1.18 1.22 1.22 1.24 1.24 1.35 1.35 1.37 1.37 1.45 1.45 1.56 1.56 1.58 1.58 1.64 1.64 1.65 1.65 1.69 1.69 1.70 1.70 1.87 1.87 1.88 1.88 2.10 2.10 2.14 2.14 2.19 2.19 2.21 2.21 2.23 2.23 2.24 2.24 2.28 2.28 2.37 2.37 2.45 2.45 2.54 2.54 2.68 2.68 2.73 2.73 2.75 2.75 2.91 2.91 2.91 2.91 3.00 3.00 3.15 3.15 3.18 3.18 3.36 3.36 3.38 3.38 3.44 3.44 3.56 3.56 3.70 3.70 3.76 3.76 3.82 3.82 3.83 3.83 4.14 4.14 5.38 5.38 5.41 5.41 6.75 6.75 6.90 6.90 6.99 6.99 7.15 7.15 7.50 7.50 7.63 7.63

Further known sources of error: the phonons' missing dipole–dipole term; the cutoff or the Fourier grid.
